# Ordering by a cluster expansion and Monte Carlo: Na9CaCu9Hg6Pd2Br36

DFT here is VASP in r²SCAN+rVV10.

## The cells

The lattice of Na9CaCu9Hg6Pd2Br36 (F1), in its primitive cell (Å, degrees and fractional coordinates), with the shared sites' fillings Ca 0.111, Pd 0.222, Hg 0.667
P1; a 11.811, b 12.260, c 14.353, α 106.9, β 104.9, γ 109.9
Na 0.885 0.079 0.855
Na 0.724 0.573 0.510
Na 0.385 0.575 0.847
Na 0.716 0.900 0.508
Na 0.739 0.242 0.517
Na 0.895 0.729 0.852
Na 0.560 0.066 0.170
Na 0.229 0.095 0.523
Na 0.574 0.415 0.177
Ca/Pd/Hg 0.533 0.735 0.172
Cu 0.888 0.471 0.008
Cu 0.215 0.793 0.681
Cu 0.519 0.159 0.864
Cu 0.424 0.256 0.337
Cu 0.204 0.803 0.205
Cu 0.312 0.535 0.494
Cu 0.201 0.451 0.205
Cu 0.153 0.088 0.192
Cu 0.188 0.694 0.955
Br 0.007 0.996 0.009
Br 0.784 0.141 0.679
Br 0.464 0.788 0.517
Br 0.980 0.981 0.525
Br 0.007 0.340 0.025
Br 0.781 0.480 0.678
Br 0.477 0.135 0.516
Br 0.999 0.324 0.530
Br 0.023 0.682 0.028
Br 0.789 0.815 0.682
Br 0.452 0.437 0.499
Br 0.997 0.666 0.536
Br 0.312 0.646 0.673
Br 0.138 0.827 0.353
Br 0.822 0.479 0.161
Br 0.322 0.670 0.217
Br 0.325 0.006 0.692
Br 0.085 0.113 0.335
Br 0.758 0.778 0.135
Br 0.322 0.017 0.212
Br 0.340 0.332 0.700
Br 0.127 0.467 0.346
Br 0.799 0.132 0.140
Br 0.307 0.313 0.185
Br 0.668 0.325 0.343
Br 0.437 0.483 0.017
Br 0.125 0.143 0.820
Br 0.663 0.353 0.869
Br 0.668 0.665 0.338
Br 0.426 0.801 0.021
Br 0.113 0.480 0.819
Br 0.640 0.680 0.849
Br 0.663 0.988 0.337
Br 0.460 0.158 0.015
Br 0.148 0.817 0.836
Br 0.629 0.005 0.854
Ca/Pd/Hg 0.548 0.054 0.666
Ca/Pd/Hg 0.561 0.757 0.699
Ca/Pd/Hg 0.183 0.383 0.946
Ca/Pd/Hg 0.563 0.406 0.696
Ca/Pd/Hg 0.892 0.890 0.329
Ca/Pd/Hg 0.911 0.228 0.335
Ca/Pd/Hg 0.992 0.611 0.350
Ca/Pd/Hg 0.212 0.055 0.963

The last line of VASP's OSZICAR on the fine mesh, in eV for the primitive cell
O3, 63 atoms: 1 F= -.99606628E+03 E0= -.99606628E+03  d E =-.147818E-07
O4, 63 atoms: 1 F= -.99604376E+03 E0= -.99604376E+03  d E =-.584737E-24
O5, 63 atoms: 1 F= -.99586667E+03 E0= -.99586667E+03  d E =-.231253E-11
O6, 63 atoms: 1 F= -.99583294E+03 E0= -.99583294E+03  d E =-.295521E-29
O7, 63 atoms: 1 F= -.99582671E+03 E0= -.99582671E+03  d E =-.108941E-11
O8, 63 atoms: 1 F= -.99581438E+03 E0= -.99581438E+03  d E =-.172680E-11
O9, 63 atoms: 1 F= -.99580391E+03 E0= -.99580391E+03  d E =-.361862E-22
O10, 63 atoms: 1 F= -.99566403E+03 E0= -.99566403E+03  d E =-.100430E-14
F1-SQS, 63 atoms: 1 F= -.99561551E+03 E0= -.99561551E+03  d E =-.854011E-11  mag=     1.9985
O12, 63 atoms: 1 F= -.99544745E+03 E0= -.99544745E+03  d E =-.104690E-30
O13, 63 atoms: 1 F= -.99528324E+03 E0= -.99528324E+03  d E =-.119164E-18

Orderings in DFT, in meV per atom from the lowest. Those without an earlier name are named O with their rank
| Ordering | Atoms | Space group | Volume (Å³/atom) | Gap in r²SCAN+rVV10 (eV) | DFT | Predicted with it left out |
| --- | --- | --- | --- | --- | --- | --- |
| F1-1 | 63 | P1 | 27.06 | 0.452 | 0.00 | 1.56 |
| F1-2 | 63 | P1 | 27.07 | 0.261 | 2.06 | 3.85 |
| O3 | 63 | P1 | 26.85 | 0.218 | 4.54 | 5.15 |
| O4 | 63 | P1 | 27.16 | 0.489 | 4.90 | 3.52 |
| O5 | 63 | P1 | 27.01 | 0.614 | 7.71 | 6.65 |
| O6 | 63 | P1 | 27.36 | 0.528 | 8.24 | 10.33 |
| O7 | 63 | P1 | 26.86 | 0.313 | 8.34 | 6.61 |
| O8 | 63 | P1 | 27.13 | 0.445 | 8.54 | 9.45 |
| O9 | 63 | P1 | 27.14 | 0.432 | 8.70 | 8.01 |
| O10 | 63 | P1 | 26.89 | 0.393 | 10.92 | 10.70 |
| F1-SQS | 63 | P1 | 26.95 | 0.274 | 11.69 | 11.38 |
| O12 | 63 | P1 | 27.06 | 0.525 | 14.36 | 18.80 |
| O13 | 63 | P1 | 27.03 | 0.441 | 16.97 | 12.45 |

## The lowest new orderings as DFT relaxed them

## Every temperature

Canonical Monte Carlo (mchammer), cooling 16 boxes of 6×6×6 cells with 1944 shared sites, for about 88 kept sweeps at each temperature. Energies are from the lowest ordering in DFT, and ± is the standard error over the boxes. Vibrations are left out. The random limit has 13.61 meV per atom (± 1.72 over refits, for its height over the lowest ordering's fitted energy), and an entropy of 0.1212 k per atom, from which the rest is integrated. Its error grows on cooling, and can take it below zero
| T (K) | Energy (meV/atom) | Heat capacity (k per shared site) | Entropy (k/atom) | Free energy (meV/atom) |
| --- | --- | --- | --- | --- |
| 40000 | 13.22 ± 0.01 | 0.001 ± 0.000 | 0.1212 | −404.49 |
| 16000 | 12.79 ± 0.01 | 0.003 ± 0.000 | 0.1210 | −153.99 |
| 9000 | 12.21 ± 0.01 | 0.012 ± 0.001 | 0.1204 | −81.15 |
| 6000 | 11.58 ± 0.01 | 0.025 ± 0.001 | 0.1194 | −50.14 |
| 4000 | 10.65 ± 0.01 | 0.053 ± 0.002 | 0.1171 | −29.72 |
| 3000 | 9.76 ± 0.01 | 0.091 ± 0.004 | 0.1141 | −19.74 |
| 2400 | 8.94 ± 0.01 | 0.152 ± 0.012 | 0.1105 | −13.92 |
| 2000 | 8.12 ± 0.01 | 0.179 ± 0.006 | 0.1062 | −10.18 |
| 1700 | 7.35 ± 0.01 | 0.214 ± 0.011 | 0.1013 | −7.49 |
| 1450 | 6.55 ± 0.01 | 0.266 ± 0.014 | 0.0954 | −5.37 |
| 1200 | 5.58 ± 0.01 | 0.318 ± 0.013 | 0.0868 | −3.40 |
| 1050 | 4.90 ± 0.01 | 0.373 ± 0.013 | 0.0797 | −2.32 |
| 1018 | 4.74 ± 0.01 | 0.358 ± 0.014 | 0.0779 | −2.10 |
| 979 | 4.56 ± 0.01 | 0.392 ± 0.012 | 0.0758 | −1.84 |
| 939 | 4.35 ± 0.01 | 0.404 ± 0.014 | 0.0733 | −1.58 |
| 900 | 4.15 ± 0.01 | 0.407 ± 0.014 | 0.0708 | −1.34 |
| 861 | 3.96 ± 0.00 | 0.404 ± 0.010 | 0.0683 | −1.11 |
| 822 | 3.76 ± 0.00 | 0.407 ± 0.017 | 0.0655 | −0.88 |
| 780 | 3.54 ± 0.00 | 0.433 ± 0.018 | 0.0624 | −0.65 |
| 744 | 3.35 ± 0.00 | 0.399 ± 0.013 | 0.0594 | −0.46 |
| 705 | 3.16 ± 0.00 | 0.395 ± 0.013 | 0.0563 | −0.27 |
| 680 | 3.02 ± 0.00 | 0.377 ± 0.014 | 0.0540 | −0.15 |
| 665 | 2.95 ± 0.00 | 0.394 ± 0.014 | 0.0529 | −0.08 |
| 626 | 2.76 ± 0.01 | 0.374 ± 0.030 | 0.0495 | 0.09 |
| 600 | 2.63 ± 0.00 | 0.356 ± 0.017 | 0.0470 | 0.20 |
| 520 | 2.24 ± 0.01 | 0.335 ± 0.022 | 0.0389 | 0.50 |
| 450 | 1.96 ± 0.01 | 0.342 ± 0.030 | 0.0320 | 0.71 |
| 390 | 1.70 ± 0.01 | 0.291 ± 0.033 | 0.0249 | 0.86 |
| 340 | 1.50 ± 0.01 | 0.231 ± 0.038 | 0.0184 | 0.96 |
| 300 | 1.37 ± 0.01 | 0.116 ± 0.015 | 0.0139 | 1.01 |
| 260 | 1.27 ± 0.00 | 0.094 ± 0.015 | 0.0095 | 1.05 |
| 225 | 1.20 ± 0.00 | 0.057 ± 0.010 | 0.0061 | 1.08 |
| 195 | 1.17 ± 0.00 | 0.040 ± 0.007 | 0.0044 | 1.09 |
| 170 | 1.14 ± 0.00 | 0.015 ± 0.004 | 0.0025 | 1.10 |
| 145 | 1.12 ± 0.00 | 0.013 ± 0.005 | 0.0015 | 1.10 |
| 125 | 1.11 ± 0.00 | 0.012 ± 0.004 | 0.0006 | 1.11 |
| 105 | 1.11 ± 0.00 | 0.008 ± 0.003 | 0.0000 | 1.11 |
| 90 | 1.10 ± 0.00 | 0.000 ± 0.000 | −0.0003 | 1.11 |
| 75 | 1.10 ± 0.00 | 0.002 ± 0.002 | −0.0005 | 1.11 |
| 62 | 1.10 ± 0.00 | 0.002 ± 0.002 | −0.0007 | 1.11 |
| 50 | 1.10 ± 0.00 | 0.041 ± 0.038 | −0.0010 | 1.10 |
| 40 | 1.10 ± 0.00 | 0.004 ± 0.004 | −0.0013 | 1.10 |

Order of Ca/Pd/Hg in those boxes. α is the Warren–Cowley parameter of a shell, with its number of neighbours: negative where unlike neighbours are commoner than by chance. The strongest wave's share of the occupations' variance, and the correlation beyond a quarter of the box along each axis (a root mean square), are near 0 without long-range order. Both leave out the order that comes from each element's preference for kinds of site, which the next table has, so they are also 0 in a crystal that is fully ordered in that way
| T (K) | α at 3.71 Å (0.222) | α at 3.85 Å (0.222) | α at 4.04 Å (0.222) | α at 4.05 Å (0.222) | α at 4.15 Å (0.222) | Strongest wave | Far along a | Far along b | Far along c |
| --- | --- | --- | --- | --- | --- | --- | --- | --- | --- |
| 40000 | 0.008 | −0.014 | 0.007 | 0.026 | −0.015 | 0.016 | 0.02 | 0.02 | 0.02 |
| 16000 | 0.002 | −0.045 | 0.064 | 0.052 | −0.044 | 0.017 | 0.02 | 0.02 | 0.02 |
| 9000 | −0.009 | −0.080 | 0.097 | 0.099 | −0.072 | 0.016 | 0.02 | 0.02 | 0.02 |
| 6000 | −0.009 | −0.100 | 0.175 | 0.167 | −0.111 | 0.016 | 0.02 | 0.02 | 0.02 |
| 4000 | −0.005 | −0.141 | 0.229 | 0.239 | −0.156 | 0.016 | 0.02 | 0.02 | 0.02 |
| 3000 | −0.016 | −0.140 | 0.332 | 0.330 | −0.205 | 0.016 | 0.02 | 0.02 | 0.02 |
| 2400 | −0.030 | −0.146 | 0.401 | 0.401 | −0.246 | 0.015 | 0.02 | 0.02 | 0.02 |
| 2000 | −0.031 | −0.120 | 0.490 | 0.497 | −0.289 | 0.015 | 0.02 | 0.02 | 0.02 |
| 1700 | −0.054 | −0.084 | 0.569 | 0.576 | −0.338 | 0.015 | 0.02 | 0.02 | 0.02 |
| 1450 | −0.079 | −0.035 | 0.664 | 0.665 | −0.388 | 0.014 | 0.02 | 0.02 | 0.02 |
| 1200 | −0.127 | 0.067 | 0.768 | 0.769 | −0.454 | 0.013 | 0.02 | 0.02 | 0.02 |
| 1050 | −0.173 | 0.142 | 0.833 | 0.836 | −0.514 | 0.013 | 0.02 | 0.02 | 0.02 |
| 1018 | −0.186 | 0.172 | 0.845 | 0.847 | −0.526 | 0.012 | 0.02 | 0.02 | 0.02 |
| 979 | −0.207 | 0.193 | 0.861 | 0.863 | −0.539 | 0.012 | 0.02 | 0.01 | 0.02 |
| 939 | −0.226 | 0.219 | 0.878 | 0.880 | −0.553 | 0.012 | 0.01 | 0.02 | 0.02 |
| 900 | −0.247 | 0.258 | 0.895 | 0.897 | −0.574 | 0.012 | 0.01 | 0.01 | 0.02 |
| 861 | −0.269 | 0.282 | 0.911 | 0.912 | −0.594 | 0.011 | 0.01 | 0.01 | 0.01 |
| 822 | −0.296 | 0.319 | 0.925 | 0.927 | −0.615 | 0.011 | 0.01 | 0.01 | 0.01 |
| 780 | −0.331 | 0.353 | 0.940 | 0.941 | −0.634 | 0.011 | 0.01 | 0.01 | 0.01 |
| 744 | −0.367 | 0.393 | 0.950 | 0.952 | −0.651 | 0.010 | 0.01 | 0.01 | 0.01 |
| 705 | −0.402 | 0.428 | 0.962 | 0.963 | −0.673 | 0.010 | 0.01 | 0.01 | 0.01 |
| 680 | −0.429 | 0.456 | 0.969 | 0.970 | −0.686 | 0.009 | 0.01 | 0.01 | 0.01 |
| 665 | −0.441 | 0.469 | 0.972 | 0.973 | −0.697 | 0.009 | 0.01 | 0.01 | 0.01 |
| 626 | −0.485 | 0.510 | 0.980 | 0.980 | −0.715 | 0.009 | 0.01 | 0.01 | 0.01 |
| 600 | −0.519 | 0.538 | 0.984 | 0.985 | −0.734 | 0.008 | 0.01 | 0.01 | 0.01 |
| 520 | −0.629 | 0.630 | 0.994 | 0.994 | −0.779 | 0.007 | 0.01 | 0.01 | 0.01 |
| 450 | −0.716 | 0.701 | 0.998 | 0.998 | −0.825 | 0.006 | 0.01 | 0.01 | 0.01 |
| 390 | −0.803 | 0.780 | 0.999 | 0.999 | −0.870 | 0.004 | 0.01 | 0.01 | 0.01 |
| 340 | −0.883 | 0.843 | 1.000 | 1.000 | −0.907 | 0.003 | 0.00 | 0.00 | 0.00 |
| 300 | −0.921 | 0.890 | 1.000 | 1.000 | −0.940 | 0.002 | 0.00 | 0.00 | 0.00 |
| 260 | −0.964 | 0.926 | 1.000 | 1.000 | −0.966 | 0.001 | 0.00 | 0.00 | 0.00 |
| 225 | −0.989 | 0.952 | 1.000 | 1.000 | −0.986 | 0.001 | 0.00 | 0.00 | 0.00 |
| 195 | −0.997 | 0.970 | 1.000 | 1.000 | −1.000 | 0.001 | 0.00 | 0.00 | 0.00 |
| 170 | −1.009 | 0.980 | 1.000 | 1.000 | −1.011 | 0.000 | 0.00 | 0.00 | 0.00 |
| 145 | −1.014 | 0.986 | 1.000 | 1.000 | −1.016 | 0.000 | 0.00 | 0.00 | 0.00 |
| 125 | −1.018 | 0.991 | 1.000 | 1.000 | −1.019 | 0.000 | 0.00 | 0.00 | 0.00 |
| 105 | −1.020 | 0.993 | 1.000 | 1.000 | −1.020 | 0.000 | 0.00 | 0.00 | 0.00 |
| 90 | −1.021 | 0.995 | 1.000 | 1.000 | −1.023 | 0.000 | 0.00 | 0.00 | 0.00 |
| 75 | −1.021 | 0.996 | 1.000 | 1.000 | −1.023 | 0.000 | 0.00 | 0.00 | 0.00 |
| 62 | −1.022 | 0.996 | 1.000 | 1.000 | −1.024 | 0.000 | 0.00 | 0.00 | 0.00 |
| 50 | −1.023 | 0.997 | 1.000 | 1.000 | −1.023 | 0.000 | 0.00 | 0.00 | 0.00 |
| 40 | −1.023 | 0.997 | 1.000 | 1.000 | −1.023 | 0.000 | 0.00 | 0.00 | 0.00 |

The three sizes side by side, as 4×4×2 / 4×4×4 / 6×6×6 cells, with about 2667 / 674 / 88 kept sweeps at each temperature. A larger box whose energy stays above a smaller one's may have fallen out of equilibrium, and its entropy is then too high
| T (K) | Energy (meV/atom) | Heat capacity (k per shared site) | Strongest wave of Ca/Pd/Hg |
| --- | --- | --- | --- |
| 40000 | 13.23 / 13.23 / 13.22 | 0.00 / 0.00 / 0.00 | 0.09 / 0.05 / 0.02 |
| 16000 | 12.78 / 12.79 / 12.79 | 0.00 / 0.00 / 0.00 | 0.09 / 0.05 / 0.02 |
| 9000 | 12.23 / 12.23 / 12.21 | 0.01 / 0.01 / 0.01 | 0.09 / 0.05 / 0.02 |
| 6000 | 11.58 / 11.60 / 11.58 | 0.02 / 0.03 / 0.03 | 0.09 / 0.05 / 0.02 |
| 4000 | 10.65 / 10.64 / 10.65 | 0.06 / 0.05 / 0.05 | 0.09 / 0.05 / 0.02 |
| 3000 | 9.74 / 9.78 / 9.76 | 0.09 / 0.10 / 0.09 | 0.09 / 0.05 / 0.02 |
| 2400 | 8.90 / 8.91 / 8.94 | 0.14 / 0.14 / 0.15 | 0.09 / 0.05 / 0.02 |
| 2000 | 8.09 / 8.13 / 8.12 | 0.19 / 0.18 / 0.18 | 0.08 / 0.05 / 0.02 |
| 1700 | 7.36 / 7.36 / 7.35 | 0.24 / 0.24 / 0.21 | 0.08 / 0.04 / 0.01 |
| 1450 | 6.53 / 6.55 / 6.55 | 0.28 / 0.28 / 0.27 | 0.08 / 0.04 / 0.01 |
| 1200 | 5.56 / 5.57 / 5.58 | 0.35 / 0.35 / 0.32 | 0.07 / 0.04 / 0.01 |
| 1050 | 4.88 / 4.89 / 4.90 | 0.39 / 0.38 / 0.37 | 0.07 / 0.04 / 0.01 |
| 1018 | 4.73 / 4.73 / 4.74 | 0.38 / 0.38 / 0.36 | 0.07 / 0.04 / 0.01 |
| 979 | 4.54 / 4.55 / 4.56 | 0.41 / 0.40 / 0.39 | 0.06 / 0.04 / 0.01 |
| 939 | 4.32 / 4.34 / 4.35 | 0.40 / 0.41 / 0.40 | 0.06 / 0.03 / 0.01 |
| 900 | 4.12 / 4.15 / 4.15 | 0.42 / 0.42 / 0.41 | 0.06 / 0.03 / 0.01 |
| 861 | 3.92 / 3.94 / 3.96 | 0.41 / 0.41 / 0.40 | 0.06 / 0.03 / 0.01 |
| 822 | 3.73 / 3.75 / 3.76 | 0.42 / 0.42 / 0.41 | 0.06 / 0.03 / 0.01 |
| 780 | 3.51 / 3.53 / 3.54 | 0.43 / 0.41 / 0.43 | 0.05 / 0.03 / 0.01 |
| 744 | 3.32 / 3.34 / 3.35 | 0.41 / 0.42 / 0.40 | 0.05 / 0.03 / 0.01 |
| 705 | 3.12 / 3.15 / 3.16 | 0.42 / 0.42 / 0.40 | 0.05 / 0.03 / 0.01 |
| 680 | 3.00 / 3.02 / 3.02 | 0.41 / 0.42 / 0.38 | 0.05 / 0.03 / 0.01 |
| 665 | 2.91 / 2.94 / 2.95 | 0.39 / 0.42 / 0.39 | 0.05 / 0.03 / 0.01 |
| 626 | 2.73 / 2.74 / 2.76 | 0.39 / 0.39 / 0.37 | 0.04 / 0.02 / 0.01 |
| 600 | 2.59 / 2.62 / 2.63 | 0.41 / 0.39 / 0.36 | 0.04 / 0.02 / 0.01 |
| 520 | 2.22 / 2.24 / 2.24 | 0.38 / 0.36 / 0.33 | 0.03 / 0.02 / 0.01 |
| 450 | 1.90 / 1.93 / 1.96 | 0.35 / 0.35 / 0.34 | 0.03 / 0.02 / 0.01 |
| 390 | 1.65 / 1.66 / 1.70 | 0.33 / 0.33 / 0.29 | 0.02 / 0.01 / 0.00 |
| 340 | 1.46 / 1.47 / 1.50 | 0.30 / 0.29 / 0.23 | 0.01 / 0.01 / 0.00 |
| 300 | 1.32 / 1.34 / 1.37 | 0.25 / 0.25 / 0.12 | 0.01 / 0.01 / 0.00 |
| 260 | 1.21 / 1.24 / 1.27 | 0.22 / 0.17 / 0.09 | 0.00 / 0.00 / 0.00 |
| 225 | 1.13 / 1.16 / 1.20 | 0.10 / 0.13 / 0.06 | 0.00 / 0.00 / 0.00 |
| 195 | 1.10 / 1.12 / 1.17 | 0.03 / 0.06 / 0.04 | 0.00 / 0.00 / 0.00 |
| 170 | 1.10 / 1.11 / 1.14 | 0.01 / 0.03 / 0.01 | 0.00 / 0.00 / 0.00 |
| 145 | 1.09 / 1.10 / 1.12 | 0.00 / 0.02 / 0.01 | 0.00 / 0.00 / 0.00 |
| 125 | 1.09 / 1.09 / 1.11 | 0.00 / 0.00 / 0.01 | 0.00 / 0.00 / 0.00 |
| 105 | 1.09 / 1.09 / 1.11 | 0.00 / 0.00 / 0.01 | 0.00 / 0.00 / 0.00 |
| 90 | 1.09 / 1.09 / 1.10 | 0.00 / 0.00 / 0.00 | 0.00 / 0.00 / 0.00 |
| 75 | 1.09 / 1.09 / 1.10 | 0.00 / 0.00 / 0.00 | 0.00 / 0.00 / 0.00 |
| 62 | 1.09 / 1.09 / 1.10 | 0.00 / 0.00 / 0.00 | 0.00 / 0.00 / 0.00 |
| 50 | 1.09 / 1.09 / 1.10 | 0.00 / 0.00 / 0.04 | 0.00 / 0.00 / 0.00 |
| 40 | 1.09 / 1.09 / 1.10 | 0.00 / 0.00 / 0.00 | 0.00 / 0.00 / 0.00 |
